# Local structure and the atoms' vibrations: Cs3K4Hg9Au2Cl27, polymorph S5

The nominal charges in Cs3K4Hg9Au2Cl27 are Cs +1, K +1, Hg +2, Au +1 and Cl -1.

Local structure and the atoms' vibrations of polymorph S5: near contacts, from the learned potential's harmonic phonons
| Pair | Contacts in the primitive cell | Mean length (Å) | Static variance (Å²) | Thermal σ² at 20 K (Å²) | At 300 K | Range of lengths (Å) | Range of σ² at 300 K |
| --- | --- | --- | --- | --- | --- | --- | --- |
| K–Cl | 31 | 3.232 | 0.0105 | 0.0082 | 0.0383 | 3.039 to 3.452 | 0.0175 to 0.0745 |
| Cs–Cl from 3.40 Å | 29 | 3.559 | 0.0192 | 0.0068 | 0.0418 | 3.400 to 3.917 | 0.0209 to 0.1165 |
| Cs–Cl from 4.19 Å | 2 | 4.190 | 0.0000 | 0.0199 | 0.2128 | 4.188 to 4.192 | 0.2106 to 0.2150 |
| Cs–Cl from 4.42 Å | 3 | 4.473 | 0.0019 | 0.0151 | 0.1568 | 4.425 to 4.531 | 0.1292 to 0.2094 |
| Au–Cl | 4 | 2.274 | 0.0001 | 0.0017 | 0.0026 | 2.262 to 2.284 | 0.0025 to 0.0027 |
| Hg–Cl | 18 | 2.320 | 0.0002 | 0.0017 | 0.0030 | 2.292 to 2.346 | 0.0026 to 0.0036 |
| K–Au from 3.77 Å | 2 | 3.840 | 0.0047 | 0.0072 | 0.0489 | 3.772 to 3.909 | 0.0421 to 0.0556 |
| K–Au from 4.63 Å | 1 | 4.629 | 0.0000 | 0.0114 | 0.1055 | 4.629 to 4.629 | 0.1055 to 0.1055 |
| K–Au from 5.03 Å | 1 | 5.025 | 0.0000 | 0.0077 | 0.0552 | 5.025 to 5.025 | 0.0552 to 0.0552 |
| Cs–Au | 1 | 3.936 | 0.0000 | 0.0049 | 0.0442 | 3.936 to 3.936 | 0.0442 to 0.0442 |

The atoms' vibrations in S5, where β is the reduced partition function ratio for a nominal isotope one unit heavier than the element's mean mass
| Element | Kinetic energy at 300 K (meV) | Mean force constant (N/m) | 1000 ln β per mass unit at 300 K | At 600 K |
| --- | --- | --- | --- | --- |
| Cl | 41.36 | 75 | 2.74 | 0.70 |
| K | 39.62 | 26 | 0.81 | 0.20 |
| Cs | 39.06 | 30 | 0.08 | 0.02 |
| Au | 39.69 | 148 | 0.18 | 0.05 |
| Hg | 39.66 | 146 | 0.17 | 0.04 |

Limits and warnings
The motion is harmonic, so the peaks are symmetric. These values have no error bar of their own. In a shaken cell the potential's harmonic forces are 1.01 times r²SCAN+rVV10's, and σ² goes as the inverse square root of that ratio when cold and as its inverse when hot.
In S5 48% of the rms force at 300 K isn't harmonic, so its values at that temperature and above are rough.
No separate long-range electric term is added to the phonons, so the splitting of longitudinal from transverse optical modes is missing at Γ and rough near it.
Neutrons are strongly absorbed by natural Hg, and that absorption is left out.

Wall time and hardware
The phonons, the pair distributions and the neutron spectra together, in the learned potential, for S5 (45 atoms in the cell): 21 s on one H100 and 20 CPU cores, both shared with up to five other calculations.
